# Local structure and the atoms' vibrations: ScTl8FeBr12Cl2, polymorph S721

The nominal charges in ScTl8FeBr12Cl2 are Sc +3, Tl +1, Fe +3, Br -1 and Cl -1.

Local structure and the atoms' vibrations of polymorph S721: near contacts, from the learned potential's harmonic phonons
| Pair | Contacts in the primitive cell | Mean length (Å) | Static variance (Å²) | Thermal σ² at 20 K (Å²) | At 300 K | Range of lengths (Å) | Range of σ² at 300 K |
| --- | --- | --- | --- | --- | --- | --- | --- |
| Sc–Cl | 2 | 2.458 | 0.0000 | 0.0030 | 0.0056 | 2.455 to 2.461 | 0.0055 to 0.0056 |
| Tl–Cl from 3.17 Å | 8 | 3.291 | 0.0062 | 0.0067 | 0.0447 | 3.169 to 3.425 | 0.0284 to 0.0685 |
| Tl–Cl from 4.03 Å | 1 | 4.030 | 0.0000 | 0.0092 | 0.0763 | 4.030 to 4.030 | 0.0763 to 0.0763 |
| Sc–Br | 4 | 2.656 | 0.0003 | 0.0028 | 0.0070 | 2.631 to 2.678 | 0.0064 to 0.0077 |
| Fe–Br | 6 | 2.551 | 0.0011 | 0.0030 | 0.0092 | 2.490 to 2.598 | 0.0068 to 0.0118 |
| Tl–Br | 59 | 3.442 | 0.0492 | 0.0063 | 0.0561 | 3.146 to 4.145 | 0.0231 to 0.3476 |
| Tl–Tl from 3.74 Å | 2 | 3.773 | 0.0013 | 0.0048 | 0.0468 | 3.737 to 3.809 | 0.0456 to 0.0480 |
| Tl–Tl from 4.01 Å | 10 | 4.180 | 0.0232 | 0.0055 | 0.0565 | 4.015 to 4.446 | 0.0446 to 0.0700 |

The atoms' vibrations in S721, where β is the reduced partition function ratio for a nominal isotope one unit heavier than the element's mean mass
| Element | Kinetic energy at 300 K (meV) | Mean force constant (N/m) | 1000 ln β per mass unit at 300 K | At 600 K |
| --- | --- | --- | --- | --- |
| Cl | 40.88 | 60 | 2.23 | 0.57 |
| Sc | 42.87 | 150 | 3.44 | 0.88 |
| Fe | 41.07 | 103 | 1.56 | 0.39 |
| Br | 39.52 | 47 | 0.35 | 0.09 |
| Tl | 38.92 | 24 | 0.03 | 0.01 |

Limits and warnings
The motion is harmonic, so the peaks are symmetric. These values have no error bar of their own.
With the force constants interpolated between the supercell's own wave vectors, S721 has imaginary modes down to 0.12i THz, which are left out of any sum that meets them. At q = (0, 0, −1/3) in the conventional cell's reciprocal axes, interpolation gives 0.12i THz, and a supercell that holds that wave vector gives 0.19 THz. So that mode is an artefact of the interpolation.
The potential has no spins, so magnetic order, its heat capacity and its coupling to the lattice are left out.
In S721 47% of the rms force at 300 K isn't harmonic, so its values at that temperature and above are rough.
No separate long-range electric term is added to the phonons, so the splitting of longitudinal from transverse optical modes is missing at Γ and rough near it.

Wall time and hardware
The phonons, the pair distributions and the neutron spectra together, in the learned potential, for S721 (24 atoms in the cell): 8 s on one H100 and 20 CPU cores, both shared with up to five other calculations.
